# A search for the first reaction for S24: TiMn2Se4O2

Its self-consistent runs, the preliminary ones and those for corrections included. Energies and band edges depend on the cutoff and k-points, and different programs and functionals share no zero
| Program | Functional | Cutoff (eV) | Cell | Å³/atom | k-points | Energy (eV) | Pressure (GPa) | Largest force (eV/Å) |
| --- | --- | --- | --- | --- | --- | --- | --- | --- |
| VASP | r2scan+rvv10 (spin) | 500 | Mn1Se2 | 23.133 | 12 | −46.33498 |  | 0.1024 |
| VASP | r2scan+rvv10 (spin) | 600 | Mn1Se2 | 21.075 | 24 | −46.42053 | 0.019 | 0.0090 |
| VASP | r2scan+rvv10 (spin) | 600 | Mn1Se2 | 21.016 | 24 | −46.42048 | 0.023 | 0.0014 |
| VASP | r2scan+rvv10 (spin) | 500 | Mn2Se4 | 21.016 | 86 | −92.72496 |  | 0.0471 |
| VASP | r2scan+rvv10 (spin) | 500 | Mn1Se2 | 21.016 | 69 | −46.42782 |  | 0.0381 |
| VASP | r2scan+rvv10 (spin) | 500 | Mn1Se2 | 21.016 | 56 | −46.43065 |  | 0.0241 |
| VASP | r2scan+rvv10 (spin) | 500 | Mn2Se4 | 21.016 | 27 | −92.81032 |  | 0.0787 |
| VASP | r2scan+rvv10 (spin) | 500 | Mn1Se2 | 21.016 | 54 | −46.43150 |  | 0.0243 |
| VASP | r2scan+rvv10 (spin) | 500 | Mn2Se4 | 21.016 | 92 | −92.70565 |  | 0.0326 |
| VASP | r2scan+rvv10 (spin) | 600 | Mn1Se2 | 21.016 | 238 | −46.43953 | 0.048 | 0.0214 |
| VASP | r2scan+rvv10 (spin) | 500 | Mn1Se2 | 23.133 | 44 | −46.38756 |  | 0.0525 |
| VASP | r2scan+rvv10 (spin) | 500 | Mn2Se4 | 23.133 | 78 | −92.66646 |  | 0.1412 |
| VASP | r2scan+rvv10 (spin) | 500 | Mn1Se2 | 23.133 | 58 | −46.38562 |  | 0.0495 |
| VASP | r2scan+rvv10 (spin) | 500 | Ti4O8 | 10.222 | 16 | −146.40333 |  | 0.0331 |
| VASP | r2scan+rvv10 | 600 | Ti4O8 | 10.145 | 12 | −146.45188 | 0.024 | 0.0082 |
| VASP | r2scan+rvv10 | 600 | Ti4O8 | 10.145 | 39 | −146.45347 | 0.033 | 0.0082 |
| VASP | r2scan+rvv10 (spin) | 500 | Ti2O4 | 10.403 | 15 | −73.14892 |  | 0.0108 |
| VASP | r2scan+rvv10 | 600 | Ti2O4 | 10.331 | 12 | −73.17050 | 0.100 | 0.0048 |
| VASP | r2scan+rvv10 | 600 | Ti2O4 | 10.331 | 42 | −73.17343 | 0.074 | 0.0068 |
| VASP | r2scan+rvv10 | 600 | O1H2 | 650.000 | 1 | −15.06425 | −0.002 | 0.0013 |
| VASP | r2scan+rvv10 | 600 | O1H2 | 650.000 | 1 | −15.06427 | −0.002 | 0.0012 |
| VASP | r2scan+rvv10 (spin) | 500 | H24O12 | 7.553 | 6 | −189.25167 |  | 0.1471 |
| VASP | r2scan+rvv10 | 600 | H24O12 | 7.623 | 6 | −189.36414 | 0.038 | 0.0126 |
| VASP | r2scan+rvv10 | 600 | H24O12 | 7.623 | 16 | −189.36403 | −0.232 | 0.0126 |
| VASP | r2scan+rvv10 (spin) | 500 | H24O12 | 7.799 | 6 | −189.14530 |  | 0.1302 |
| VASP | r2scan+rvv10 | 600 | H24O12 | 7.701 | 6 | −189.29032 | 0.011 | 0.0062 |
| VASP | r2scan+rvv10 | 600 | H24O12 | 7.701 | 18 | −189.29003 | −0.193 | 0.0065 |
| VASP | r2scan+rvv10 (spin) | 500 | H8O4 | 6.227 | 12 | −63.04217 |  | 0.1829 |
| VASP | r2scan+rvv10 | 600 | H8O4 | 6.064 | 12 | −63.09340 | 0.126 | 0.0226 |
| VASP | r2scan+rvv10 | 600 | H8O4 | 6.064 | 40 | −63.09294 | −0.169 | 0.0225 |
| VASP | r2scan+rvv10 (spin) | 500 | Mn1H2O2 | 8.828 | 24 | −41.48008 |  | 0.0218 |
| VASP | r2scan+rvv10 (spin) | 600 | Mn1H2O2 | 8.667 | 17 | −41.49564 | 0.060 | 0.0021 |
| VASP | r2scan+rvv10 (spin) | 500 | Mn2H4O4 | 8.667 | 25 | −82.97900 |  | 0.0671 |
| VASP | r2scan+rvv10 (spin) | 500 | Mn1H2O2 | 8.667 | 24 | −41.48346 |  | 0.0635 |
| VASP | r2scan+rvv10 (spin) | 500 | Mn1H2O2 | 8.667 | 19 | −41.48293 |  | 0.0632 |
| VASP | r2scan+rvv10 (spin) | 500 | Mn2H4O4 | 8.667 | 12 | −82.97412 |  | 0.0548 |
| VASP | r2scan+rvv10 (spin) | 500 | Mn2H4O4 | 8.667 | 28 | −82.97905 |  | 0.0684 |
| VASP | r2scan+rvv10 (spin) | 600 | Mn2H4O4 | 8.667 | 72 | −83.01029 | −0.256 | 0.0094 |
| VASP | r2scan+rvv10 (spin) | 500 | H36Se2O24 | 9.368 | 4 | −351.91624 |  | 0.1563 |
| VASP | r2scan+rvv10 | 600 | H36Se2O24 | 9.160 | 4 | −352.07761 | −0.006 | 0.0176 |
| VASP | r2scan+rvv10 | 600 | H36Se2O24 | 9.160 | 14 | −352.07710 | −0.149 | 0.0174 |
| VASP | r2scan+rvv10 (spin) | 500 | Ti6H4O14 | 11.330 | 9 | −249.92325 |  | 0.1562 |
| VASP | r2scan+rvv10 | 600 | Ti6H4O14 | 11.163 | 6 | −250.02122 | 0.103 | 0.0261 |
| VASP | r2scan+rvv10 | 600 | Ti6H4O14 | 11.163 | 30 | −250.02175 | 0.091 | 0.0262 |
